# Powder patterns and thermal motion: Fr5Hg, polymorph S8

DFT here is VASP in r²SCAN+rVV10.

Fr5Hg is treated as an alloy, with no charges.

Conventional cell of polymorph S8 in DFT, without thermal expansion
| Space group | a (Å) | b | c | α (°) | β | γ |
| --- | --- | --- | --- | --- | --- | --- |
| P1 | 5.249 | 20.379 | 44.147 | 87.1 | 88.7 | 84.1 |

Its highest X-ray peaks from 2θ = 3.1° to 70°, simulated for a wavelength of 1.5406 Å and lines 0.12° wide, each given by the reflection that adds the most at its top
| h k l | d (Å) | 2θ (°) | Peak's height (highest = 100) |
| --- | --- | --- | --- |
| 0 0 2 | 22.042 | 4.01 | 82 |
| 0 0 3 | 14.694 | 6.01 | 39 |
| 0 4 5 | 4.486 | 19.77 | 33 |
| 0 0 10 | 4.408 | 20.13 | 41 |
| 1 3 0 | 4.350 | 20.40 | 44 |
| −1 1 5 | 4.299 | 20.64 | 100 |

Mean square displacements in S8 at 300 K, in PET-MAD (Å²)
| Hg | Fr |
| --- | --- |
| 0.0399 | 0.0554 |

Limits and warnings
Texture, absorption, anomalous scattering and diffuse scattering are left out.
The peaks' angles have no error bar, since PET-MAD's relaxed structure is too far from DFT's for their lines to be compared.
No thermal expansion could be calculated for S8, so its cell is the static one, and a warm sample's lines would shift.
For these phonons DFT's structure of S8 was relaxed afresh in PET-MAD, which changed it by 9.9% in volume and up to 1.13 Å in an atom's place. Only the thermal motion and expansion come from the result, which can differ from the search's structure too.
With the force constants interpolated between the supercell's own wave vectors, S8 has imaginary modes down to 0.48i THz, which are left out of any sum that meets them. At q = (1/2, 1/2, 0) in the conventional cell's reciprocal axes, interpolation gives 0.48i THz, and a supercell that holds that wave vector gives 0.47 THz. So that mode is an artefact of the interpolation. False softness tends to overstate the atoms' thermal motion, and makes other values that hang on the lowest modes less sure.
In S8 49% of the rms force at 100 K isn't harmonic, so its values at that temperature and above are rough.
No neutron scattering length is tabulated for Fr in pymatgen, so there is no neutron pattern.

Potential
The potential here is PET-MAD (pet-mad-s v1.6.0), an open one that learned r²SCAN and covers these elements. It has no spin–orbit coupling, and no bar covers that. Fr is given a mass of 223.02, and the heat and damage of radioactive decay are left out.
